# A search for the full decomposition for S2: K3TaNbRuO9

Its self-consistent runs, the preliminary ones and those for corrections included. Energies and band edges depend on the cutoff and k-points, and different programs and functionals share no zero
| Program | Functional | Cutoff (eV) | Cell | Å³/atom | k-points | Energy (eV) | Pressure (GPa) | Largest force (eV/Å) |
| --- | --- | --- | --- | --- | --- | --- | --- | --- |
| VASP | r2scan+rvv10 (spin) | 500 | K1Nb1O3 | 13.095 | 16 | −65.56003 |  | 0.2388 |
| VASP | r2scan+rvv10 | 600 | K1Nb1O3 | 12.877 | 12 | −65.57891 | 0.092 | 0.0191 |
| VASP | r2scan+rvv10 | 600 | K1Nb1O3 | 12.877 | 58 | −65.58123 | 0.087 | 0.0522 |
| VASP | r2scan+rvv10 (spin) | 500 | K4Ru4O12 | 12.959 | 8 | −230.00231 |  | 1.0168 |
| VASP | r2scan+rvv10 | 600 | K4Ru4O12 | 12.900 | 8 | −230.11108 | −0.011 | 0.0075 |
| VASP | r2scan+rvv10 | 600 | K4Ru4O12 | 12.900 | 21 | −230.07662 | 0.029 | 0.0884 |
| VASP | r2scan+rvv10 (spin) | 500 | K4Ru4O12 | 12.900 | 10 | −229.99069 |  | 0.1852 |
| VASP | r2scan+rvv10 | 500 | K4Ru4O12 | 12.900 | 10 | −229.99069 |  | 0.1873 |
| VASP | r2scan+rvv10 (spin) | 500 | K4Ru4O12 | 12.900 | 10 | −230.72428 |  | 1.0348 |
| VASP | r2scan+rvv10 (spin) | 500 | K4Ru4O12 | 12.900 | 10 | −230.32019 |  | 1.1472 |
| VASP | r2scan+rvv10 (spin) | 500 | K4Ru4O12 | 12.900 | 10 | −229.99069 |  | 0.1865 |
| VASP | r2scan+rvv10 (spin) | 500 | K8Ru8O24 | 12.900 | 16 | −460.47542 |  | 1.5211 |
| VASP | r2scan+rvv10 | 500 | K4Ru4O12 | 12.900 | 14 | −230.01980 |  | 0.0838 |
| VASP | r2scan+rvv10 (spin) | 500 | K8Ru8O24 | 12.900 | 16 | −460.03873 |  | 0.0813 |
| VASP | r2scan+rvv10 (spin) | 600 | K4Ru4O12 | 12.961 | 8 | −230.53245 | −0.061 | 0.0338 |
| VASP | r2scan+rvv10 (spin) | 600 | K4Ru4O12 | 12.995 | 6 | −230.86012 | −0.007 | 0.0162 |
| VASP | r2scan+rvv10 (spin) | 600 | K8Ru8O24 | 13.038 | 6 | −460.95816 | 0.028 | 0.0076 |
| VASP | r2scan+rvv10 (spin) | 500 | K1Ta1O3 | 12.738 | 10 | −91.10489 |  | 0.0000 |
| VASP | r2scan+rvv10 | 600 | K1Ta1O3 | 12.627 | 8 | −91.10720 | 0.061 | 0.0000 |
| VASP | r2scan+rvv10 | 600 | K1Ta1O3 | 12.627 | 28 | −91.11709 | 0.030 | 0.0000 |
| VASP | r2scan+rvv10 (spin) | 500 | Nb2Ru2Ta2 | 16.342 | 13 | −204.96760 |  | 0.4888 |
| VASP | r2scan+rvv10 | 600 | Nb2Ru2Ta2 | 16.193 | 17 | −205.09089 | −0.004 | 0.0046 |
| VASP | r2scan+rvv10 (spin) | 500 | Nb2Ru2Ta2 | 16.193 | 38 | −205.02694 |  | 0.0230 |
| VASP | r2scan+rvv10 | 500 | Nb2Ru2Ta2 | 16.193 | 38 | −205.02695 |  | 0.0245 |
| VASP | r2scan+rvv10 | 600 | Nb2Ru2Ta2 | 16.193 | 60 | −205.08463 | −0.259 | 0.0557 |
| VASP | r2scan+rvv10 (spin) | 500 | Nb3Ru1 | 16.763 | 15 | −103.53923 |  | 0.0000 |
| VASP | r2scan+rvv10 | 600 | Nb3Ru1 | 16.605 | 24 | −103.61987 | 0.016 | 0.0000 |
| VASP | r2scan+rvv10 (spin) | 500 | Nb3Ru1 | 16.605 | 48 | −103.55248 |  | 0.0000 |
| VASP | r2scan+rvv10 | 500 | Nb3Ru1 | 16.605 | 48 | −103.55248 |  | 0.0000 |
| VASP | r2scan+rvv10 | 600 | Nb3Ru1 | 16.605 | 165 | −103.61719 | −0.061 | 0.0000 |
| VASP | r2scan+rvv10 (spin) | 500 | Ru6Ta6 | 15.866 | 12 | −458.30569 |  | 0.4488 |
| VASP | r2scan+rvv10 | 600 | Ru6Ta6 | 15.662 | 18 | −458.57733 | −0.088 | 0.0097 |
| VASP | r2scan+rvv10 (spin) | 500 | Ru6Ta6 | 15.662 | 39 | −458.46768 |  | 0.0593 |
| VASP | r2scan+rvv10 | 500 | Ru6Ta6 | 15.662 | 39 | −458.46769 |  | 0.0614 |
| VASP | r2scan+rvv10 | 600 | Ru6Ta6 | 15.662 | 72 | −458.57546 | −0.061 | 0.0547 |
| VASP | r2scan+rvv10 (spin) | 500 | Nb1Ru1Ta2 | 16.669 | 15 | −153.43982 |  | 0.0000 |
| VASP | r2scan+rvv10 | 600 | Nb1Ru1Ta2 | 16.514 | 24 | −153.48326 | −0.034 | 0.0000 |
| VASP | r2scan+rvv10 (spin) | 500 | Nb1Ru1Ta2 | 16.514 | 48 | −153.43013 |  | 0.0000 |
| VASP | r2scan+rvv10 | 500 | Nb1Ru1Ta2 | 16.514 | 48 | −153.43013 |  | 0.0000 |
| VASP | r2scan+rvv10 | 600 | Nb1Ru1Ta2 | 16.514 | 165 | −153.47438 | 0.011 | 0.0000 |
